# More states and competing phases in DFT: Na5Zn3CuSi3Se3Cl18

DFT here is VASP in r²SCAN+rVV10.

CuCl, as DFT relaxed it:
F-43m; a 5.322, b 5.322, c 5.322, α 90.0, β 90.0, γ 90.0
Cu 4b 0.500 0.500 0.500
Cl 4c 0.250 0.250 0.250
Cu has 4 Cl at 2.30 Å.

The relaxation of CuCl on the coarser k-mesh, printed by the script:
step  energy/eV  volume/Å³  force/(eV/Å)  pressure/GPa  cycles
   1  -17.42416     38.259        0.0011        -0.941       9
   2  -17.42566     37.498        0.0009         0.278      12
   3  -17.42617      37.68         0.001        -0.006      10

VASP's OSZICAR for CuCl, on the final 8×8×8 k-mesh:
       N       E                     dE             d eps       ncg     rms          rms(c)
DAV:   1    -0.175104447494E+02   -0.17510E+02   -0.55806E-01  3416   0.979E+00    0.331E+00
DAV:   2    -0.174526874161E+02    0.57757E-01   -0.51435E-01  3936   0.142E+01    0.182E+00
DAV:   3    -0.174262410166E+02    0.26446E-01   -0.70484E-02  3880   0.508E+00    0.353E-01
DAV:   4    -0.174267131982E+02   -0.47218E-03   -0.25686E-03  4264   0.524E-01    0.176E-01
DAV:   5    -0.174267571209E+02   -0.43923E-04   -0.91522E-05  4520   0.100E-01    0.315E-02
DAV:   6    -0.174267587942E+02   -0.16733E-05   -0.58460E-06  3904   0.178E-02    0.107E-02
DAV:   7    -0.174267593395E+02   -0.54527E-06   -0.37649E-07  3352   0.421E-03
   1 F= -.17426759E+02 E0= -.17426759E+02  d E =-.494030E-19

ZnCl2, as DFT relaxed it:
P42/nmc (origin choice 1); a 3.663, b 3.663, c 10.536, α 90.0, β 90.0, γ 90.0
Zn 2a 0.000 0.000 0.000
Cl 4d 0.500 0.000 0.128
Zn has 4 Cl at 2.27 Å.

The relaxation of ZnCl2 on the coarser k-mesh, printed by the script:
step  energy/eV  volume/Å³  force/(eV/Å)  pressure/GPa  cycles
   1  -48.35857    150.616        0.0357        -0.598       9
   2  -48.37266    147.613        0.0386         -0.41      13
   3  -48.38583    142.711         0.022        -0.023      13
   4  -48.38679    141.371        0.0002         0.106      14

VASP's OSZICAR for ZnCl2, on the final 6×6×2 k-mesh:
       N       E                     dE             d eps       ncg     rms          rms(c)
DAV:   1    -0.484378448640E+02   -0.48438E+02   -0.14926E+00  2504   0.308E+01    0.184E+00
DAV:   2    -0.483857777000E+02    0.52067E-01   -0.41390E-01  2368   0.271E+01    0.923E-01
DAV:   3    -0.483883953766E+02   -0.26177E-02   -0.15699E-02  2688   0.395E+00    0.541E-01
DAV:   4    -0.483883272028E+02    0.68174E-04   -0.43049E-03  3048   0.114E+00    0.717E-02
DAV:   5    -0.483882660346E+02    0.61168E-04   -0.63533E-04  2784   0.662E-01    0.386E-02
DAV:   6    -0.483882623268E+02    0.37078E-05   -0.90347E-05  2760   0.716E-02    0.247E-02
DAV:   7    -0.483882792428E+02   -0.16916E-04   -0.72175E-06  2104   0.200E-02    0.130E-02
DAV:   8    -0.483882731375E+02    0.61053E-05   -0.10167E-06  1336   0.499E-02    0.318E-03
DAV:   9    -0.483882734800E+02   -0.34249E-06   -0.10047E-06  1272   0.117E-02
   1 F= -.48388273E+02 E0= -.48388273E+02  d E =-.944917E-23

NaZnCl3, as DFT relaxed it:
C2/c; a 13.905, b 11.799, c 6.698, α 90.0, β 115.5, γ 90.0
Na 4e 0.000 0.899 0.750
Na 4e 0.000 0.254 0.750
Zn 8f 0.795 0.584 0.849
Cl 8f 0.617 0.579 0.693
Cl 8f 0.869 0.744 0.808
Cl 8f 0.860 0.432 0.731
Na has 6 Cl at 2.72–2.82 Å; Zn has 4 Cl at 2.22–2.33 Å.

The relaxation of NaZnCl3 on the coarser k-mesh, printed by the script:
step   energy/eV  volume/Å³  force/(eV/Å)  pressure/GPa  cycles
   1   -149.4515    529.218        0.0473        -0.527      11
   2  -149.48775    518.696        0.0467        -0.165      11
   3  -149.52881    507.462        0.0334          0.01      13
   4   -149.5447    499.576        0.0874         0.041      12
   5  -149.55124    495.336        0.0684         0.088      13
   6  -149.55425    495.707        0.0128         0.097      13
   7   -149.5531    495.068         0.015         0.028      14
   8  -149.55442    495.101        0.0091         0.164      11
   9  -149.54262    499.445        0.0487         0.174      12
  10  -149.55474    496.143          0.01         0.099      20

VASP's OSZICAR for NaZnCl3, on the final 4×3×3 k-mesh:
       N       E                     dE             d eps       ncg     rms          rms(c)
DAV:   1    -0.149603434771E+03   -0.14960E+03   -0.43972E+00  4504   0.169E+01    0.307E+00
DAV:   2    -0.149552084067E+03    0.51351E-01   -0.63235E-01  4720   0.196E+01    0.184E+00
DAV:   3    -0.149556494446E+03   -0.44104E-02   -0.61654E-02  5336   0.311E+00    0.732E-01
DAV:   4    -0.149555874600E+03    0.61985E-03   -0.68106E-03  5696   0.591E-01    0.180E-01
DAV:   5    -0.149555325518E+03    0.54908E-03   -0.11731E-03  4784   0.376E-01    0.659E-02
DAV:   6    -0.149555160777E+03    0.16474E-03   -0.31276E-04  5272   0.307E-01    0.183E-02
DAV:   7    -0.149555120910E+03    0.39868E-04   -0.42475E-05  3472   0.153E-01    0.101E-02
DAV:   8    -0.149555100472E+03    0.20437E-04   -0.38628E-05  3576   0.338E-02    0.647E-03
DAV:   9    -0.149555102891E+03   -0.24193E-05   -0.28089E-06  2352   0.174E-02
   1 F= -.14955510E+03 E0= -.14955510E+03  d E =-.733358E-28

Na2CuCl3, as DFT relaxed it:
Pnma; a 10.523, b 3.789, c 12.359, α 90.0, β 90.0, γ 90.0
Na 4c 0.797 0.250 0.498
Na 4c 0.989 0.750 0.776
Cu 4c 0.736 0.250 0.781
Cl 4c 0.246 0.750 0.830
Cl 4c 0.951 0.750 0.380
Cl 4c 0.610 0.750 0.408
Na has 6 or 7 Cl at 2.71–3.05 Å; Cu has 4 Cl at 2.27–2.34 Å.

The relaxation of Na2CuCl3 on the coarser k-mesh, printed by the script:
step   energy/eV  volume/Å³  force/(eV/Å)  pressure/GPa  cycles
   1  -175.06779     510.34        0.0566        -0.542      11
   2  -175.10742    500.193        0.0537        -0.108      13
   3  -175.14542     495.88        0.0319         0.022      14
   4  -175.16293    492.846        0.0343         0.094      14

VASP's OSZICAR for Na2CuCl3, on the final 6×2×2 k-mesh:
       N       E                     dE             d eps       ncg     rms          rms(c)
DAV:   1    -0.175293316755E+03   -0.17529E+03   -0.43766E+00  4280   0.927E+00    0.410E+00
DAV:   2    -0.175224463278E+03    0.68853E-01   -0.11861E+00  5148   0.102E+01    0.237E+00
DAV:   3    -0.175206974637E+03    0.17489E-01   -0.18877E-01  5864   0.373E+00    0.116E+00
DAV:   4    -0.175206774503E+03    0.20013E-03   -0.25444E-02  5996   0.879E-01    0.250E-01
DAV:   5    -0.175205785893E+03    0.98861E-03   -0.72928E-03  5076   0.766E-01    0.109E-01
DAV:   6    -0.175205534320E+03    0.25157E-03   -0.92900E-04  6228   0.221E-01    0.479E-02
DAV:   7    -0.175205517024E+03    0.17296E-04   -0.10726E-04  5296   0.639E-02    0.363E-02
DAV:   8    -0.175205407431E+03    0.10959E-03   -0.38353E-05  3788   0.514E-02    0.419E-03
DAV:   9    -0.175205398445E+03    0.89866E-05   -0.59364E-06  2616   0.135E-02    0.277E-03
DAV:  10    -0.175205395254E+03    0.31909E-05   -0.20428E-06  2564   0.894E-03
   1 F= -.17520540E+03 E0= -.17520540E+03  d E =-.289596E-17

SiSe2, as DFT relaxed it:
P21/c; a 6.423, b 8.297, c 6.148, α 90.0, β 102.4, γ 90.0
Si 4e 0.122 0.365 0.617
Se 4e 0.237 0.608 0.509
Se 4e 0.255 0.137 0.493
Si has 4 Se at 2.28–2.29 Å.

The relaxation of SiSe2 on the coarser k-mesh, printed by the script:
step   energy/eV  volume/Å³  force/(eV/Å)  pressure/GPa  cycles
   1  -154.07758    342.602        0.0575        -0.604       8
   2  -154.10506    335.788        0.0558        -0.418       9
   3    -154.138    327.252         0.039        -0.176       9
   4  -154.14978    320.349        0.0451         0.057       9
   5  -154.15077    319.713        0.0133          0.06       8
   6  -154.15102    320.049        0.0042         0.033       9

VASP's OSZICAR for SiSe2, on the final 4×4×3 k-mesh:
       N       E                     dE             d eps       ncg     rms          rms(c)
DAV:   1    -0.154199075495E+03   -0.15420E+03   -0.16361E+00  2014   0.615E+00    0.306E+00
DAV:   2    -0.154157887254E+03    0.41188E-01   -0.84382E-02  2322   0.129E+00    0.212E+00
DAV:   3    -0.154160687028E+03   -0.27998E-02   -0.68704E-02  2194   0.822E-01    0.390E-01
DAV:   4    -0.154158345598E+03    0.23414E-02   -0.15556E-02  2082   0.505E-01    0.191E-01
DAV:   5    -0.154158219413E+03    0.12618E-03   -0.13324E-03  2200   0.163E-01    0.574E-02
DAV:   6    -0.154158218985E+03    0.42844E-06   -0.10556E-04  2636   0.411E-02    0.249E-02
DAV:   7    -0.154158216639E+03    0.23460E-05   -0.15490E-05  2112   0.137E-02
   1 F= -.15415822E+03 E0= -.15415822E+03  d E =-.489194E-16

Cu2SiSe3, as DFT relaxed it:
Cc; a 6.643, b 11.678, c 6.651, α 90.0, β 108.4, γ 90.0
Si 4a 0.529 0.415 0.524
Cu 4a 0.012 0.245 0.503
Cu 4a 0.504 0.087 0.501
Se 4a 0.387 0.085 0.122
Se 4a 0.390 0.258 0.627
Se 4a 0.390 0.421 0.145
Cu has 4 Se at 2.37–2.44 Å; Si has 4 Se at 2.25–2.40 Å.

The relaxation of Cu2SiSe3 on the coarser k-mesh, printed by the script:
step   energy/eV  volume/Å³  force/(eV/Å)  pressure/GPa  cycles
   1  -148.67017    248.258        0.0767        -0.964      10
   2  -148.67939    243.325        0.0788         0.491      13
   3  -148.68278    244.757        0.0044         0.077      12

VASP's OSZICAR for Cu2SiSe3, on the final 4×4×4 k-mesh:
       N       E                     dE             d eps       ncg     rms          rms(c)
DAV:   1    -0.149493857183E+03   -0.14949E+03   -0.67052E+00  4710   0.252E+01    0.972E+00
DAV:   2    -0.149062030524E+03    0.43183E+00   -0.92546E+00  3928   0.479E+01    0.716E+00
DAV:   3    -0.148695062794E+03    0.36697E+00   -0.21032E+00  4040   0.198E+01    0.112E+00
DAV:   4    -0.148705146276E+03   -0.10083E-01   -0.11309E-01  4744   0.301E+00    0.774E-01
DAV:   5    -0.148705835027E+03   -0.68875E-03   -0.12634E-02  4358   0.234E+00    0.332E-01
DAV:   6    -0.148705366005E+03    0.46902E-03   -0.39156E-03  4152   0.134E+00    0.851E-02
DAV:   7    -0.148705412769E+03   -0.46763E-04   -0.85584E-04  4034   0.195E-01    0.336E-02
DAV:   8    -0.148705413489E+03   -0.71998E-06   -0.17474E-04  5024   0.186E-01    0.227E-02
DAV:   9    -0.148705411490E+03    0.19989E-05   -0.46114E-05  3324   0.123E-01    0.100E-02
DAV:  10    -0.148705412912E+03   -0.14225E-05   -0.37901E-06  1908   0.361E-02
   1 F= -.14870541E+03 E0= -.14870541E+03  d E =-.710905E-16

Cu5Si2Se7, as DFT relaxed it:
C2; a 12.110, b 5.544, c 8.566, α 90.0, β 98.7, γ 90.0
Cu 2b 0.000 0.726 0.500
Cu 4c 0.642 0.244 0.935
Cu 4c 0.711 0.734 0.641
Si 4c 0.927 0.221 0.782
Se 4c 0.857 0.478 0.581
Se 2a 0.000 0.472 0.000
Se 4c 0.568 0.486 0.716
Se 4c 0.784 0.997 0.852
Cu has 4 Se at 2.37–2.42 Å; Si has 4 Se at 2.28–2.39 Å.

The relaxation of Cu5Si2Se7 on the coarser k-mesh, printed by the script:
step   energy/eV  volume/Å³  force/(eV/Å)  pressure/GPa  cycles
   1  -174.22387    288.188        0.1634        -0.894      12
   2  -174.23353    282.462         0.173         0.663      14
   3   -174.2543    284.239        0.0137        -0.008      12

VASP's OSZICAR for Cu5Si2Se7, on the final 7×6×4 k-mesh:
       N       E                     dE             d eps       ncg     rms          rms(c)
DAV:   1    -0.175004177538E+03   -0.17500E+03   -0.68663E+00 19528   0.258E+01    0.961E+00
DAV:   2    -0.174620866503E+03    0.38331E+00   -0.85268E+00 16304   0.486E+01    0.698E+00
DAV:   3    -0.174263759845E+03    0.35711E+00   -0.21597E+00 16464   0.244E+01    0.228E+00
DAV:   4    -0.174260582893E+03    0.31770E-02   -0.37737E-01 19240   0.849E+00    0.121E+00
DAV:   5    -0.174266426622E+03   -0.58437E-02   -0.56534E-02 20744   0.211E+00    0.979E-01
DAV:   6    -0.174265802941E+03    0.62368E-03   -0.22898E-02 16432   0.287E+00    0.278E-01
DAV:   7    -0.174265721767E+03    0.81174E-04   -0.42675E-03 16928   0.131E+00    0.224E-01
DAV:   8    -0.174265582636E+03    0.13913E-03   -0.98964E-04 16208   0.558E-01    0.874E-02
DAV:   9    -0.174265597337E+03   -0.14701E-04   -0.26979E-04 21872   0.137E-01    0.405E-02
DAV:  10    -0.174265594893E+03    0.24444E-05   -0.41689E-05 13536   0.121E-01
   1 F= -.17426559E+03 E0= -.17425003E+03  d E =-.311283E-01

Zn2SiSe4, as DFT relaxed it:
I-42m; a 5.678, b 5.678, c 10.219, α 90.0, β 90.0, γ 90.0
Zn 4d 0.000 0.500 0.750
Si 2b 0.500 0.500 0.000
Se 8i 0.746 0.746 0.887
Zn has 4 Se at 2.45 Å; Si has 4 Se at 2.28 Å.

The relaxation of Zn2SiSe4 on the coarser k-mesh, printed by the script:
step  energy/eV  volume/Å³  force/(eV/Å)  pressure/GPa  cycles
   1   -87.1145    167.162        0.0178        -0.622       7
   2  -87.11928     163.84        0.0113         0.225      13
   3  -87.12362    164.716        0.0108         0.061      11

VASP's OSZICAR for Zn2SiSe4, on the final 5×5×5 k-mesh:
       N       E                     dE             d eps       ncg     rms          rms(c)
DAV:   1    -0.871774601459E+02   -0.87177E+02   -0.13231E+00  2320   0.196E+01    0.184E+00
DAV:   2    -0.871243036190E+02    0.53157E-01   -0.29787E-01  2152   0.205E+01    0.103E+00
DAV:   3    -0.871251630549E+02   -0.85944E-03   -0.26313E-02  2544   0.423E+00    0.604E-01
DAV:   4    -0.871254399719E+02   -0.27692E-03   -0.56547E-03  2320   0.565E-01    0.143E-01
DAV:   5    -0.871253910108E+02    0.48961E-04   -0.42228E-04  2432   0.353E-01    0.539E-02
DAV:   6    -0.871253636295E+02    0.27381E-04   -0.69634E-05  2328   0.154E-01    0.850E-03
DAV:   7    -0.871253648541E+02   -0.12246E-05   -0.16364E-06  1152   0.397E-02
   1 F= -.87125365E+02 E0= -.87125365E+02  d E =-.163173E-23

Cu13Se8, as DFT relaxed it:
F-43m; a 11.292, b 11.292, c 11.292, α 90.0, β 90.0, γ 90.0
Cu 24g 0.250 0.001 0.250
Cu 24f 0.000 0.257 0.000
Cu 4d 0.250 0.250 0.750
Se 16e 0.122 0.378 0.622
Se 16e 0.374 0.126 0.126
Cu has 4 Se at 2.41–2.51 Å.

The relaxation of Cu13Se8 on the coarser k-mesh, printed by the script:
step   energy/eV  volume/Å³  force/(eV/Å)  pressure/GPa  cycles
   1  -252.36953    365.322        0.0264        -1.437      11
   2  -252.37598    358.064        0.0697         0.017      15
   3  -252.36654    357.888        0.1397          0.57      14
   4  -252.39752    360.055        0.0131        -0.061      14
   5  -252.33935    360.055        0.0094        -0.068      10
   6  -252.33893    359.598        0.0139         0.231      19
   7  -252.33936    359.964        0.0011         0.098      17

VASP's OSZICAR for Cu13Se8, on the final 5×5×5 k-mesh:
       N       E                     dE             d eps       ncg     rms          rms(c)
DAV:   1    -0.253784806426E+03   -0.25378E+03   -0.11845E+01  3576   0.337E+01    0.139E+01
DAV:   2    -0.252681854843E+03    0.11030E+01   -0.12322E+01  2856   0.529E+01    0.874E+00
DAV:   3    -0.252450197338E+03    0.23166E+00   -0.37541E+00  2800   0.323E+01    0.377E+00
DAV:   4    -0.252359303013E+03    0.90894E-01   -0.59189E-01  2968   0.111E+01    0.159E+00
DAV:   5    -0.252371420266E+03   -0.12117E-01   -0.20661E-01  3848   0.296E+00    0.120E+00
DAV:   6    -0.252371948173E+03   -0.52791E-03   -0.31963E-02  3192   0.218E+00    0.802E-01
DAV:   7    -0.252367671377E+03    0.42768E-02   -0.14290E-02  3456   0.204E+00    0.670E-01
DAV:   8    -0.252368550112E+03   -0.87873E-03   -0.17943E-02  4496   0.115E+00    0.616E-01
DAV:   9    -0.252368124671E+03    0.42544E-03   -0.40134E-03  3232   0.901E-01    0.417E-01
DAV:  10    -0.252367811278E+03    0.31339E-03   -0.11012E-03  3568   0.439E-01    0.187E-01
DAV:  11    -0.252367860152E+03   -0.48874E-04   -0.40969E-04  3932   0.112E-01    0.153E-01
DAV:  12    -0.252367863645E+03   -0.34935E-05   -0.42069E-05  2408   0.418E-02
   1 F= -.25236786E+03 E0= -.25233938E+03  d E =-.569607E-01

CuSe, as DFT relaxed it:
Cmcm; a 3.873, b 7.039, c 17.023, α 90.0, β 90.0, γ 90.0
Cu 8f 0.500 0.152 0.112
Cu 4c 0.500 0.071 0.750
Se 4c 0.000 0.248 0.750
Se 8f 0.000 0.017 0.570
Cu has 3 or 4 Se at 2.28–2.46 Å; Se–Se contacts of 2.40 Å.

The relaxation of CuSe on the coarser k-mesh, printed by the script:
step   energy/eV  volume/Å³  force/(eV/Å)  pressure/GPa  cycles
   1  -150.25888    237.427         0.056        -1.631      11
   2  -150.28705    232.704        0.0644        -0.218      15
   3   -150.3063    231.929        0.0434        -0.037      15
   4   -150.3066    232.028         0.011         0.045      14

VASP's OSZICAR for CuSe, on the final 10×9×2 k-mesh:
       N       E                     dE             d eps       ncg     rms          rms(c)
DAV:   1    -0.150963058984E+03   -0.15096E+03   -0.59449E+00 18216   0.224E+01    0.910E+00
DAV:   2    -0.150678224105E+03    0.28483E+00   -0.74461E+00 14680   0.417E+01    0.673E+00
DAV:   3    -0.150341302024E+03    0.33692E+00   -0.16521E+00 14536   0.214E+01    0.178E+00
DAV:   4    -0.150345816441E+03   -0.45144E-02   -0.19389E-01 17104   0.637E+00    0.505E-01
DAV:   5    -0.150348518098E+03   -0.27017E-02   -0.29525E-02 23096   0.149E+00    0.510E-01
DAV:   6    -0.150348681449E+03   -0.16335E-03   -0.72949E-03 15276   0.177E+00    0.115E-01
DAV:   7    -0.150348684791E+03   -0.33415E-05   -0.10802E-03 16000   0.632E-01    0.728E-02
DAV:   8    -0.150348710214E+03   -0.25423E-04   -0.29739E-04 16028   0.127E-01    0.613E-02
DAV:   9    -0.150348704395E+03    0.58184E-05   -0.32795E-05 16788   0.729E-02    0.214E-02
DAV:  10    -0.150348704366E+03    0.29399E-07   -0.11376E-05 10408   0.645E-02
   1 F= -.15034870E+03 E0= -.15034209E+03  d E =-.132215E-01
